# Phonons of S34 in DFT: FrMnCl3

Calculated with VASP (r²SCAN+rVV10) and phonopy.

## The displacements

| Run | Atom | Displacement (Å) | Energy above the undisplaced cell (meV) | Restoring force over displacement (eV/Å²) | Electronic steps |
| --- | --- | --- | --- | --- | --- |
| 1 | Cl 1 | −0.0100 −0.0173 0.0000 | 0.88 | 4.196 | 25 |
| 2 | Cl 1 | −0.0100 0.0173 −0.0000 | 0.42 | 2.217 | 25 |
| 3 | Cl 1 | −0.0000 0.0000 −0.0200 | 0.80 | 3.245 | 25 |
| 4 | Cl 2 | −0.0100 −0.0173 0.0000 | 0.68 | 4.386 | 25 |
| 5 | Cl 2 | −0.0100 0.0173 −0.0000 | 0.81 | 4.337 | 22 |
| 6 | Cl 2 | −0.0000 0.0000 −0.0200 | 0.20 | 3.242 | 23 |
| 7 | Cl 3 | −0.0100 −0.0173 0.0000 | 0.43 | 1.709 | 22 |
| 8 | Cl 3 | −0.0100 0.0173 −0.0000 | 0.78 | 3.578 | 25 |
| 9 | Cl 3 | −0.0000 0.0000 −0.0200 | 0.57 | 3.168 | 25 |
| 10 | Cl 4 | −0.0100 −0.0173 0.0000 | 1.14 | 3.559 | 25 |
| 11 | Cl 4 | −0.0100 0.0173 −0.0000 | 0.32 | 1.707 | 22 |
| 12 | Cl 4 | −0.0000 0.0000 −0.0200 | 0.90 | 3.138 | 23 |
| 13 | Cl 5 | −0.0100 −0.0173 0.0000 | 1.09 | 3.578 | 26 |
| 14 | Cl 5 | −0.0100 0.0173 −0.0000 | 0.34 | 1.707 | 25 |
| 15 | Cl 5 | −0.0000 0.0000 −0.0200 | 0.66 | 3.150 | 25 |
| 16 | Cl 6 | −0.0100 −0.0173 0.0000 | 0.49 | 2.215 | 22 |
| 17 | Cl 6 | −0.0100 0.0173 −0.0000 | 1.31 | 4.447 | 25 |
| 18 | Cl 6 | −0.0000 0.0000 −0.0200 | 1.37 | 3.310 | 26 |
| 19 | Cl 7 | −0.0100 −0.0173 0.0000 | 0.54 | 2.220 | 25 |
| 20 | Cl 7 | −0.0100 0.0173 −0.0000 | 1.07 | 4.193 | 25 |
| 21 | Cl 7 | −0.0000 0.0000 −0.0200 | 0.10 | 3.242 | 25 |
| 22 | Cl 8 | −0.0100 −0.0173 0.0000 | 1.21 | 4.419 | 25 |
| 23 | Cl 8 | −0.0100 0.0173 −0.0000 | 0.18 | 2.220 | 26 |
| 24 | Cl 8 | −0.0000 0.0000 −0.0200 | 0.65 | 3.284 | 25 |
| 25 | Cl 9 | −0.0100 −0.0173 0.0000 | 0.73 | 4.292 | 23 |
| 26 | Cl 9 | −0.0100 0.0173 −0.0000 | 0.56 | 4.292 | 22 |
| 27 | Cl 9 | −0.0000 0.0000 −0.0200 | 1.05 | 3.245 | 25 |
| 28 | Cl 10 | −0.0100 −0.0173 0.0000 | 0.21 | 3.583 | 25 |
| 29 | Cl 10 | −0.0100 0.0173 −0.0000 | 0.87 | 3.576 | 25 |
| 30 | Cl 10 | −0.0000 0.0000 −0.0200 | 0.36 | 3.155 | 26 |
| 31 | Cl 11 | −0.0100 −0.0173 0.0000 | 0.43 | 3.537 | 25 |
| 32 | Cl 11 | −0.0100 0.0173 −0.0000 | 0.88 | 3.551 | 25 |
| 33 | Cl 11 | −0.0000 0.0000 −0.0200 | 0.69 | 3.115 | 25 |
| 34 | Cl 12 | −0.0100 −0.0173 0.0000 | 0.25 | 1.702 | 25 |
| 35 | Cl 12 | −0.0100 0.0173 −0.0000 | 0.72 | 3.564 | 25 |
| 36 | Cl 12 | −0.0000 0.0000 −0.0200 | 0.50 | 3.135 | 25 |
| 37 | Mn 13 | −0.0100 −0.0173 0.0000 | 0.73 | 4.443 | 26 |
| 38 | Mn 13 | −0.0100 0.0173 −0.0000 | 0.93 | 4.136 | 25 |
| 39 | Mn 13 | −0.0000 0.0000 −0.0200 | 1.09 | 7.048 | 25 |
| 40 | Mn 14 | −0.0100 −0.0173 0.0000 | 1.10 | 4.297 | 25 |
| 41 | Mn 14 | −0.0100 0.0173 −0.0000 | 0.56 | 4.279 | 23 |
| 42 | Mn 14 | −0.0000 0.0000 −0.0200 | 1.42 | 6.890 | 25 |
| 43 | Mn 15 | −0.0100 −0.0173 0.0000 | 0.72 | 4.463 | 25 |
| 44 | Mn 15 | −0.0100 0.0173 −0.0000 | 0.78 | 4.196 | 26 |
| 45 | Mn 15 | −0.0000 0.0000 −0.0200 | 1.31 | 6.926 | 26 |
| 46 | Mn 16 | −0.0100 −0.0173 0.0000 | 0.84 | 4.007 | 25 |
| 47 | Mn 16 | −0.0100 0.0173 −0.0000 | 0.99 | 4.391 | 25 |
| 48 | Mn 16 | −0.0000 0.0000 −0.0200 | 1.41 | 7.021 | 25 |
| 49 | Fr 17 | −0.0100 −0.0173 0.0000 | 0.45 | 1.992 | 26 |
| 50 | Fr 17 | −0.0100 0.0173 −0.0000 | 0.42 | 1.994 | 25 |
| 51 | Fr 17 | −0.0000 0.0000 −0.0200 | 0.39 | 2.225 | 26 |
| 52 | Fr 18 | −0.0100 −0.0173 0.0000 | 0.42 | 1.960 | 26 |
| 53 | Fr 18 | −0.0100 0.0173 −0.0000 | 0.43 | 1.956 | 25 |
| 54 | Fr 18 | −0.0000 0.0000 −0.0200 | 0.20 | 1.238 | 22 |
| 55 | Fr 19 | −0.0100 −0.0173 0.0000 | 0.41 | 1.999 | 25 |
| 56 | Fr 19 | −0.0100 0.0173 −0.0000 | 0.55 | 1.998 | 25 |
| 57 | Fr 19 | −0.0000 0.0000 −0.0200 | 0.42 | 2.236 | 26 |
| 58 | Fr 20 | −0.0100 −0.0173 0.0000 | 0.54 | 1.950 | 26 |
| 59 | Fr 20 | −0.0100 0.0173 −0.0000 | 0.41 | 1.953 | 22 |
| 60 | Fr 20 | −0.0000 0.0000 −0.0200 | 0.24 | 1.245 | 25 |
| 61 | Cl 1 | 0.0100 0.0173 −0.0000 | 0.83 | 4.367 | 25 |
| 62 | Cl 1 | 0.0100 −0.0173 0.0000 | 0.47 | 2.230 | 25 |
| 63 | Cl 1 | 0.0000 −0.0000 0.0200 | 0.50 | 3.249 | 22 |
| 64 | Cl 2 | 0.0100 0.0173 −0.0000 | 1.03 | 4.207 | 26 |
| 65 | Cl 2 | 0.0100 −0.0173 0.0000 | 0.91 | 4.347 | 25 |
| 66 | Cl 2 | 0.0000 −0.0000 0.0200 | 1.10 | 3.253 | 25 |
| 67 | Cl 3 | 0.0100 0.0173 −0.0000 | 0.26 | 1.700 | 26 |
| 68 | Cl 3 | 0.0100 −0.0173 0.0000 | 0.64 | 3.568 | 25 |
| 69 | Cl 3 | 0.0000 −0.0000 0.0200 | 0.70 | 3.175 | 25 |
| 70 | Cl 4 | 0.0100 0.0173 −0.0000 | 0.26 | 3.551 | 25 |
| 71 | Cl 4 | 0.0100 −0.0173 0.0000 | 0.36 | 1.702 | 26 |
| 72 | Cl 4 | 0.0000 −0.0000 0.0200 | 0.36 | 3.147 | 25 |
| 73 | Cl 5 | 0.0100 0.0173 −0.0000 | 0.33 | 3.565 | 25 |
| 74 | Cl 5 | 0.0100 −0.0173 0.0000 | 0.35 | 1.698 | 25 |
| 75 | Cl 5 | 0.0000 −0.0000 0.0200 | 0.60 | 3.147 | 25 |
| 76 | Cl 6 | 0.0100 0.0173 −0.0000 | 0.41 | 2.224 | 22 |
| 77 | Cl 6 | 0.0100 −0.0173 0.0000 | 0.44 | 4.303 | 25 |
| 78 | Cl 6 | 0.0000 −0.0000 0.0200 | −0.04 | 3.306 | 25 |
| 79 | Cl 7 | 0.0100 0.0173 −0.0000 | 0.35 | 2.221 | 25 |
| 80 | Cl 7 | 0.0100 −0.0173 0.0000 | 0.65 | 4.267 | 22 |
| 81 | Cl 7 | 0.0000 −0.0000 0.0200 | 1.20 | 3.248 | 25 |
| 82 | Cl 8 | 0.0100 0.0173 −0.0000 | 0.53 | 4.312 | 25 |
| 83 | Cl 8 | 0.0100 −0.0173 0.0000 | 0.71 | 2.223 | 25 |
| 84 | Cl 8 | 0.0000 −0.0000 0.0200 | 0.67 | 3.283 | 23 |
| 85 | Cl 9 | 0.0100 0.0173 −0.0000 | 1.00 | 4.380 | 25 |
| 86 | Cl 9 | 0.0100 −0.0173 0.0000 | 1.17 | 4.207 | 25 |
| 87 | Cl 9 | 0.0000 −0.0000 0.0200 | 0.24 | 3.239 | 26 |
| 88 | Cl 10 | 0.0100 0.0173 −0.0000 | 1.21 | 3.587 | 25 |
| 89 | Cl 10 | 0.0100 −0.0173 0.0000 | 0.54 | 3.572 | 25 |
| 90 | Cl 10 | 0.0000 −0.0000 0.0200 | 0.90 | 3.174 | 26 |
| 91 | Cl 11 | 0.0100 0.0173 −0.0000 | 0.97 | 3.538 | 26 |
| 92 | Cl 11 | 0.0100 −0.0173 0.0000 | 0.53 | 3.546 | 26 |
| 93 | Cl 11 | 0.0000 −0.0000 0.0200 | 0.55 | 3.125 | 26 |
| 94 | Cl 12 | 0.0100 0.0173 −0.0000 | 0.43 | 1.703 | 25 |
| 95 | Cl 12 | 0.0100 −0.0173 0.0000 | 0.70 | 3.562 | 25 |
| 96 | Cl 12 | 0.0000 −0.0000 0.0200 | 0.75 | 3.144 | 25 |
| 97 | Mn 13 | 0.0100 0.0173 −0.0000 | 1.14 | 4.657 | 25 |
| 98 | Mn 13 | 0.0100 −0.0173 0.0000 | 0.98 | 4.956 | 23 |
| 99 | Mn 13 | 0.0000 −0.0000 0.0200 | 1.48 | 6.027 | 25 |
| 100 | Mn 14 | 0.0100 0.0173 −0.0000 | 0.82 | 4.833 | 26 |
| 101 | Mn 14 | 0.0100 −0.0173 0.0000 | 1.37 | 4.933 | 25 |
| 102 | Mn 14 | 0.0000 −0.0000 0.0200 | 1.35 | 6.579 | 25 |
| 103 | Mn 15 | 0.0100 0.0173 −0.0000 | 1.20 | 4.659 | 25 |
| 104 | Mn 15 | 0.0100 −0.0173 0.0000 | 1.13 | 4.934 | 26 |
| 105 | Mn 15 | 0.0000 −0.0000 0.0200 | 1.42 | 6.459 | 25 |
| 106 | Mn 16 | 0.0100 0.0173 −0.0000 | 1.03 | 4.982 | 25 |
| 107 | Mn 16 | 0.0100 −0.0173 0.0000 | 0.85 | 4.554 | 26 |
| 108 | Mn 16 | 0.0000 −0.0000 0.0200 | 1.16 | 5.996 | 26 |
| 109 | Fr 17 | 0.0100 0.0173 −0.0000 | 0.35 | 1.993 | 26 |
| 110 | Fr 17 | 0.0100 −0.0173 0.0000 | 0.38 | 1.995 | 25 |
| 111 | Fr 17 | 0.0000 −0.0000 0.0200 | 0.50 | 2.228 | 23 |
| 112 | Fr 18 | 0.0100 0.0173 −0.0000 | 0.37 | 1.961 | 25 |
| 113 | Fr 18 | 0.0100 −0.0173 0.0000 | 0.35 | 1.956 | 25 |
| 114 | Fr 18 | 0.0000 −0.0000 0.0200 | 0.31 | 1.242 | 23 |
| 115 | Fr 19 | 0.0100 0.0173 −0.0000 | 0.39 | 2.000 | 25 |
| 116 | Fr 19 | 0.0100 −0.0173 0.0000 | 0.25 | 1.996 | 22 |
| 117 | Fr 19 | 0.0000 −0.0000 0.0200 | 0.47 | 2.242 | 25 |
| 118 | Fr 20 | 0.0100 0.0173 −0.0000 | 0.24 | 1.951 | 25 |
| 119 | Fr 20 | 0.0100 −0.0173 0.0000 | 0.38 | 1.953 | 22 |
| 120 | Fr 20 | 0.0000 −0.0000 0.0200 | 0.26 | 1.251 | 25 |

## The run that the report quotes

```
DAV:  19    -0.420369762872E+03   -0.23287E-04   -0.57796E-06  6040   0.195E-02    0.944E-03
DAV:  20    -0.420369782978E+03   -0.20106E-04   -0.42447E-06  5752   0.180E-02    0.452E-03
DAV:  21    -0.420369788885E+03   -0.59071E-05   -0.24907E-06  5376   0.123E-02    0.289E-03
DAV:  22    -0.420369791377E+03   -0.24923E-05   -0.40734E-07  4080   0.115E-02    0.199E-03
DAV:  23    -0.420369794737E+03   -0.33596E-05   -0.35526E-07  3888   0.984E-03    0.991E-04
DAV:  24    -0.420369797793E+03   -0.30561E-05   -0.42576E-07  3728   0.959E-03    0.385E-04
DAV:  25    -0.420369798152E+03   -0.35936E-06   -0.29593E-07  3592   0.962E-03
   1 F= -.42036980E+03 E0= -.42036980E+03  d E =-.166038E-89  mag=    20.0000
```

```
  FREE ENERGIE OF THE ION-ELECTRON SYSTEM (eV)
  ---------------------------------------------------
  free  energy   TOTEN  =      -420.36979815 eV

  energy  without entropy=     -420.36979815  energy(sigma->0) =     -420.36979815
 POSITION                                       TOTAL-FORCE (eV/Angst)
 -----------------------------------------------------------------------------------
     -1.87254      1.12780     -9.59337        -0.023368     -0.011348     -0.010916
     -3.80537     -2.22643     -9.57467        -0.012609      0.022761     -0.041754
     -1.99014      3.16399     -6.59565         0.018839     -0.006733     -0.015692
     -1.98908     -3.15711     -6.58353         0.006455      0.005953      0.000475
     -1.98658     -3.16110     -0.59131         0.013816      0.009203      0.008064
     -5.75271      1.12747     -9.59916         0.044404     -0.024195      0.016653
     -1.87035     -1.11853     -3.57832         0.007990     -0.000124     -0.019651
     -5.74390     -1.12083     -3.58283         0.008043      0.020784      0.007358
     -3.79779      2.23672     -3.59933        -0.023435     -0.001702      0.027832
     -0.14924      0.00266     -0.58959        -0.018014     -0.015308     -0.006677
     -0.15917      0.00823     -6.58975        -0.005961      0.001624     -0.008835
     -1.98354      3.16212     -0.58745        -0.001861     -0.005001      0.000697
     -3.80720     -4.20499     -8.00420        -0.007101     -0.005830      0.130234
     -3.80942     -4.20397    -11.18171        -0.009876      0.015693     -0.040609
     -3.80438      4.21808     -5.19035        -0.018456     -0.003465     -0.028716
     -3.80670      4.21143     -1.99401         0.002881     -0.002564     -0.009129
     -3.81330      4.22003     -9.59165         0.002300      0.000337      0.005086
     -3.81066      0.00461     -6.58648         0.001807     -0.000342      0.005298
     -3.80888     -4.21041     -3.58161         0.006638     -0.003614     -0.011384
     -3.80756     -0.00128     -0.58586         0.007508      0.003871     -0.008333
 -----------------------------------------------------------------------------------
    total drift:                                0.025404     -0.000290     -0.005781
```

Further known sources of error: the phonons' missing dipole–dipole term.
